# Searches of neighbouring compositions: TiSi3PbSe9

DFT here is VASP in r²SCAN+rVV10. “The potential” is a learned interatomic potential.

Ti2SiSe6, as DFT relaxed it:
P1; a 3.548, b 6.117, c 39.728, α 90.7, β 92.6, γ 90.0
Ti 0.234 0.834 0.771
Ti 0.466 0.870 0.233
Ti 0.286 0.848 0.925
Ti 0.388 0.857 0.079
Ti 0.709 0.335 0.771
Ti 0.940 0.369 0.233
Ti 0.811 0.348 0.925
Ti 0.863 0.357 0.079
Si 0.527 0.759 0.381
Si 0.148 0.940 0.623
Si 0.558 0.998 0.446
Si 0.115 0.702 0.559
Se 0.599 0.582 0.526
Se 0.206 0.167 0.733
Se 0.245 0.506 0.810
Se 0.075 0.117 0.478
Se 0.142 0.574 0.612
Se 0.531 0.126 0.392
Se 0.360 0.187 0.040
Se 0.438 0.197 0.194
Se 0.476 0.536 0.271
Se 0.313 0.517 0.963
Se 0.399 0.527 0.117
Se 0.275 0.178 0.886
Se 0.120 0.068 0.569
Se 0.697 0.665 0.732
Se 0.735 0.005 0.809
Se 0.554 0.632 0.435
Se 0.664 0.059 0.655
Se 0.010 0.641 0.349
Se 0.851 0.687 0.040
Se 0.928 0.699 0.195
Se 0.966 0.039 0.272
Se 0.822 0.017 0.963
Se 0.890 0.027 0.117
Se 0.784 0.678 0.886
Ti has 6 Se at 2.51–2.60 Å; Si has 4 Se at 2.27–2.30 Å.

The relaxation of Ti2SiSe6 on the coarser k-mesh, printed by the script:
step   energy/eV  volume/Å³  force/(eV/Å)  pressure/GPa  cycles
   1  -530.57612    839.372        0.1766          0.97      30
   2  -530.61855    855.134        0.1798         0.475      15
   3  -530.65622    861.135        0.0394         0.081      16
   4  -530.65992    861.201        0.0301         0.037      15

VASP's OSZICAR for Ti2SiSe6, on the final 9×6×1 k-mesh:
       N       E                     dE             d eps       ncg     rms          rms(c)
DAV:   1    -0.572671185465E+03   -0.57267E+03   -0.26553E+01 16224   0.504E+01    0.327E+01
DAV:   2    -0.627549480710E+03   -0.54878E+02   -0.52730E+02 16360   0.127E+02    0.535E+01
DAV:   3    -0.554266287913E+03    0.73283E+02   -0.21632E+02 16396   0.120E+02    0.234E+01
DAV:   4    -0.536486115715E+03    0.17780E+02   -0.39846E+01 16016   0.314E+01    0.155E+01
DAV:   5    -0.537964221072E+03   -0.14781E+01   -0.87704E+01 17456   0.331E+01    0.293E+01
DAV:   6    -0.529797871918E+03    0.81663E+01   -0.50451E+01 17592   0.548E+01    0.456E+00
DAV:   7    -0.531041914399E+03   -0.12440E+01   -0.78582E+00 17392   0.904E+00    0.459E+00
DAV:   8    -0.531158758387E+03   -0.11684E+00   -0.92601E-01 17208   0.490E+00    0.451E+00
DAV:   9    -0.530694389179E+03    0.46437E+00   -0.85532E-01 16608   0.730E+00    0.126E+00
DAV:  10    -0.530726918418E+03   -0.32529E-01   -0.37655E-01 17376   0.231E+00    0.767E-01
DAV:  11    -0.530726264887E+03    0.65353E-03   -0.37759E-02 17688   0.113E+00    0.639E-01
DAV:  12    -0.530721865382E+03    0.43995E-02   -0.10835E-02 17600   0.570E-01    0.496E-01
DAV:  13    -0.530715686121E+03    0.61793E-02   -0.99023E-03 17368   0.541E-01    0.298E-01
DAV:  14    -0.530712811232E+03    0.28749E-02   -0.58818E-03 17264   0.341E-01    0.231E-01
DAV:  15    -0.530710115378E+03    0.26959E-02   -0.97295E-04 16904   0.196E-01    0.190E-01
DAV:  16    -0.530704622121E+03    0.54933E-02   -0.26439E-03 17192   0.286E-01    0.148E-01
DAV:  17    -0.530702434681E+03    0.21874E-02   -0.27574E-03 16424   0.222E-01    0.106E-01
DAV:  18    -0.530701839669E+03    0.59501E-03   -0.13124E-03 16416   0.150E-01    0.108E-01
DAV:  19    -0.530701367361E+03    0.47231E-03   -0.21201E-04 15320   0.790E-02    0.899E-02
DAV:  20    -0.530700148057E+03    0.12193E-02   -0.95692E-04 14832   0.209E-01    0.428E-02
DAV:  21    -0.530699989036E+03    0.15902E-03   -0.98747E-04 15448   0.109E-01    0.290E-02
DAV:  22    -0.530700003527E+03   -0.14492E-04   -0.28949E-04 14640   0.621E-02    0.169E-02
DAV:  23    -0.530700005448E+03   -0.19212E-05   -0.10987E-05  8488   0.331E-02
   1 F= -.53070001E+03 E0= -.53068956E+03  d E =-.208869E-01

Si2Pb3Se6, as DFT relaxed it:
P-1; a 7.326, b 9.381, c 9.576, α 93.8, β 95.3, γ 103.2
Si 2i 0.599 0.491 0.099
Si 2i 0.069 0.930 0.576
Pb 2i 0.468 0.763 0.606
Pb 2i 0.073 0.404 0.228
Pb 2i 0.261 0.083 0.933
Se 2i 0.520 0.463 0.698
Se 2i 0.879 0.655 0.083
Se 2i 0.065 0.701 0.485
Se 2i 0.641 0.256 0.092
Se 2i 0.111 0.094 0.237
Se 2i 0.370 0.060 0.654
Si has 3 Se at 2.25–2.31 Å; Pb has 6 or 7 Se at 2.87–3.51 Å.

The relaxation of Si2Pb3Se6 on the coarser k-mesh, printed by the script:
step   energy/eV  volume/Å³  force/(eV/Å)  pressure/GPa  cycles
   1  -550.54753    620.116        0.1565         1.156       9
   2  -550.57914    632.594        0.1538         0.595      13
   3  -550.61097    635.525        0.0233         0.037       9

VASP's OSZICAR for Si2Pb3Se6, on the final 4×3×3 k-mesh:
       N       E                     dE             d eps       ncg     rms          rms(c)
DAV:   1    -0.550781876013E+03   -0.55078E+03   -0.35254E+00  5704   0.113E+01    0.285E+00
DAV:   2    -0.550667276158E+03    0.11460E+00   -0.40178E-01  7416   0.306E+00    0.229E+00
DAV:   3    -0.550650530042E+03    0.16746E-01   -0.24398E-01  7240   0.149E+00    0.744E-01
DAV:   4    -0.550648071777E+03    0.24583E-02   -0.71005E-02  7000   0.103E+00    0.562E-01
DAV:   5    -0.550646465743E+03    0.16060E-02   -0.66038E-03  7272   0.379E-01    0.799E-02
DAV:   6    -0.550646535803E+03   -0.70060E-04   -0.12169E-03  7464   0.152E-01    0.659E-02
DAV:   7    -0.550646534137E+03    0.16657E-05   -0.13181E-04  6024   0.356E-02    0.235E-02
DAV:   8    -0.550646537679E+03   -0.35414E-05   -0.95184E-06  3464   0.167E-02
   1 F= -.55064654E+03 E0= -.55064654E+03  d E =-.266935E-21

TiSiSe3, as DFT relaxed it:
R-3; a 6.322, b 6.322, c 19.703, α 90.0, β 90.0, γ 120.0
Ti 6c 0.333 0.667 0.333
Si 6c 0.000 0.000 0.057
Se 18f 0.999 0.349 0.085
Ti has 6 Se at 2.65 Å; Si has 3 Se at 2.28 Å.

The relaxation of TiSiSe3 on the coarser k-mesh, printed by the script:
step   energy/eV  volume/Å³  force/(eV/Å)  pressure/GPa  cycles
   1  -141.08329    221.974        0.0647         0.942      25
   2   -141.0948    226.431        0.0789         0.397      12
   3  -141.10178     227.47        0.0117        -0.003      13
   4   -141.1019    227.349        0.0007         0.056      13

VASP's OSZICAR for TiSiSe3, on the final 6×7×5 k-mesh:
       N       E                     dE             d eps       ncg     rms          rms(c)
DAV:   1     0.765366351308E+03    0.76537E+03   -0.31126E+04 22720   0.145E+03
DAV:   2    -0.435658012625E+02   -0.80893E+03   -0.76911E+03 39092   0.736E+02
DAV:   3    -0.165024332169E+03   -0.12146E+03   -0.11953E+03 36628   0.229E+02
DAV:   4    -0.170466593226E+03   -0.54423E+01   -0.53882E+01 36024   0.686E+01
DAV:   5    -0.170688890429E+03   -0.22230E+00   -0.22059E+00 36928   0.171E+01
DAV:   6    -0.170702301291E+03   -0.13411E-01   -0.13339E-01 36112   0.355E+00    0.189E+01
DAV:   7    -0.142259456121E+03    0.28443E+02   -0.13073E+01 36456   0.430E+01    0.101E+01
DAV:   8    -0.141164369449E+03    0.10951E+01   -0.10394E+01 39392   0.345E+01    0.741E+00
DAV:   9    -0.141952554077E+03   -0.78818E+00   -0.67052E+00 37048   0.438E+01    0.717E+00
DAV:  10    -0.141090607527E+03    0.86195E+00   -0.12162E+00 35984   0.112E+01    0.272E+00
DAV:  11    -0.141124011527E+03   -0.33404E-01   -0.30013E-01 36744   0.333E+00    0.169E+00
DAV:  12    -0.141182814104E+03   -0.58803E-01   -0.27586E-02 36952   0.187E+00    0.184E+00
DAV:  13    -0.141112067800E+03    0.70746E-01   -0.22051E-01 37312   0.617E+00    0.508E-01
DAV:  14    -0.141120145681E+03   -0.80779E-02   -0.33694E-02 34453   0.103E+00    0.528E-01
DAV:  15    -0.141120387315E+03   -0.24163E-03   -0.17582E-02 39296   0.176E+00    0.221E-01
DAV:  16    -0.141120761446E+03   -0.37413E-03   -0.28124E-03 33703   0.383E-01    0.110E-01
DAV:  17    -0.141121004885E+03   -0.24344E-03   -0.84846E-04 35920   0.284E-01    0.557E-02
DAV:  18    -0.141121010644E+03   -0.57590E-05   -0.19020E-04 35358   0.148E-01    0.352E-02
DAV:  19    -0.141121012603E+03   -0.19590E-05   -0.58208E-05 30872   0.885E-02    0.937E-03
DAV:  20    -0.141121015964E+03   -0.33606E-05   -0.63526E-06 17792   0.356E-02    0.788E-03
DAV:  21    -0.141121017487E+03   -0.15236E-05   -0.28194E-06 15520   0.318E-02
   1 F= -.14112102E+03 E0= -.14110436E+03  d E =-.333102E-01  mag=     2.0000

Si2Pb3Se7, as DFT relaxed it:
P-1; a 7.069, b 8.937, c 11.573, α 106.1, β 98.9, γ 94.4
Si 2i 0.253 0.821 0.609
Si 2i 0.824 0.418 0.032
Pb 2i 0.764 0.618 0.493
Pb 2i 0.737 0.046 0.685
Pb 2i 0.706 0.820 0.116
Se 2i 0.533 0.764 0.702
Se 2i 0.656 0.536 0.172
Se 2i 0.018 0.801 0.718
Se 2i 0.296 0.841 0.050
Se 2i 0.153 0.438 0.105
Se 2i 0.157 0.652 0.417
Se 2i 0.307 0.078 0.610
Si has 4 Se at 2.24–2.33 Å; Pb has 4 to 6 Se at 2.80–3.31 Å.

The relaxation of Si2Pb3Se7 on the coarser k-mesh, printed by the script:
step   energy/eV  volume/Å³  force/(eV/Å)  pressure/GPa  cycles
   1  -579.86075    669.848        0.2283         1.274      10
   2  -579.90755    683.331        0.2301         0.788      14
   3  -579.97314    691.513        0.0823           0.1      10
   4  -579.97323    693.393        0.0672        -0.051      10
   5  -579.97801    692.679        0.0078          0.01       9
   6  -580.10387    692.679        0.0811        -0.055       9
   7  -580.09625    678.913         0.076         0.369       9
   8  -580.12555    688.228        0.0175         0.025      10

VASP's OSZICAR for Si2Pb3Se7, on the final 4×3×2 k-mesh:
       N       E                     dE             d eps       ncg     rms          rms(c)
DAV:   1    -0.580329496871E+03   -0.58033E+03   -0.42464E+00  4544   0.114E+01    0.295E+00
DAV:   2    -0.580151738608E+03    0.17776E+00   -0.53007E-01  5704   0.383E+00    0.229E+00
DAV:   3    -0.580128250699E+03    0.23488E-01   -0.30011E-01  5704   0.166E+00    0.849E-01
DAV:   4    -0.580128028363E+03    0.22234E-03   -0.88221E-02  5584   0.116E+00    0.592E-01
DAV:   5    -0.580125478251E+03    0.25501E-02   -0.88381E-03  5736   0.490E-01    0.975E-02
DAV:   6    -0.580125552038E+03   -0.73787E-04   -0.17249E-03  5688   0.177E-01    0.922E-02
DAV:   7    -0.580125554496E+03   -0.24580E-05   -0.23397E-04  4776   0.529E-02    0.408E-02
DAV:   8    -0.580125551401E+03    0.30946E-05   -0.12838E-05  2960   0.211E-02
   1 F= -.58012555E+03 E0= -.58012555E+03  d E =-.581852E-27

Si, as DFT relaxed it:
Fd-3m (origin choice 1); a 5.431, b 5.431, c 5.431, α 90.0, β 90.0, γ 90.0
Si 8a 0.250 0.250 0.250
Si has 4 neighbours at 2.35 Å.

The relaxation of Si on the coarser k-mesh, printed by the script:
step  energy/eV  volume/Å³  force/(eV/Å)  pressure/GPa  cycles
   1  -17.39534      40.33             0        -0.631       6
   2  -17.39587     40.047             0         0.058       9

VASP's OSZICAR for Si, on the final 11×11×11 k-mesh:
       N       E                     dE             d eps       ncg     rms          rms(c)
DAV:   1    -0.174033457542E+02   -0.17403E+02   -0.31831E-01  3840   0.149E+00    0.244E+00
DAV:   2    -0.174041282621E+02   -0.78251E-03   -0.33758E-03  5040   0.170E-01    0.167E+00
DAV:   3    -0.174040156388E+02    0.11262E-03   -0.13376E-04  3920   0.362E-02    0.394E-01
DAV:   4    -0.174040643577E+02   -0.48719E-04   -0.42120E-06  4768   0.664E-03    0.223E-02
DAV:   5    -0.174040669336E+02   -0.25759E-05   -0.59584E-07  4496   0.213E-03    0.268E-03
DAV:   6    -0.174040669186E+02    0.15028E-07   -0.26370E-08  3360   0.498E-04
   1 F= -.17404067E+02 E0= -.17404067E+02  d E =-.169512E-09

Ti5Se8, as DFT relaxed it:
C2/m; a 11.922, b 7.223, c 8.563, α 90.0, β 133.4, γ 90.0
Ti 4h 0.500 0.773 0.500
Ti 4i 0.753 0.500 0.013
Ti 2a 0.000 0.000 0.000
Se 4i 0.045 0.500 0.327
Se 8j 0.207 0.254 0.172
Se 4i 0.038 0.000 0.334
Ti has 6 Se at 2.50–2.65 Å; Ti–Ti contacts of 2.94 Å.

The relaxation of Ti5Se8 on the coarser k-mesh, printed by the script:
step   energy/eV  volume/Å³  force/(eV/Å)  pressure/GPa  cycles
   1  -205.50502    273.904        0.2576        -1.276      29
   2  -205.53381    268.462        0.2569        -0.065      16
   3  -205.56752    267.576        0.0434         0.131      15
   4  -205.57016    267.872        0.0208          0.07      15
   5  -205.57057    267.945        0.0111         0.087      14

VASP's OSZICAR for Ti5Se8, on the final 6×6×6 k-mesh:
       N       E                     dE             d eps       ncg     rms          rms(c)
DAV:   1     0.185407731142E+04    0.18541E+04   -0.49493E+04 22720   0.168E+03
DAV:   2     0.159291668712E+03   -0.16948E+04   -0.16121E+04 34704   0.114E+03
DAV:   3    -0.215156947209E+03   -0.37445E+03   -0.35623E+03 33968   0.561E+02
DAV:   4    -0.262033092680E+03   -0.46876E+02   -0.45878E+02 36352   0.195E+02
DAV:   5    -0.266018723791E+03   -0.39856E+01   -0.39131E+01 35664   0.686E+01
DAV:   6    -0.266582915953E+03   -0.56419E+00   -0.55341E+00 37352   0.215E+01    0.261E+01
DAV:   7    -0.209199433595E+03    0.57383E+02   -0.28297E+01 32744   0.615E+01    0.142E+01
DAV:   8    -0.207128959510E+03    0.20705E+01   -0.64464E+01 35856   0.617E+01    0.127E+01
DAV:   9    -0.205384818700E+03    0.17441E+01   -0.14635E+01 35720   0.499E+01    0.484E+00
DAV:  10    -0.205887468430E+03   -0.50265E+00   -0.45154E+00 36048   0.138E+01    0.474E+00
DAV:  11    -0.205692387465E+03    0.19508E+00   -0.95896E-01 34672   0.763E+00    0.265E+00
DAV:  12    -0.205562011010E+03    0.13038E+00   -0.70880E-01 36032   0.722E+00    0.875E-01
DAV:  13    -0.205577238714E+03   -0.15228E-01   -0.11915E-01 36688   0.271E+00    0.561E-01
DAV:  14    -0.205584250632E+03   -0.70119E-02   -0.27975E-02 36864   0.109E+00    0.460E-01
DAV:  15    -0.205583961530E+03    0.28910E-03   -0.11277E-02 36344   0.133E+00    0.221E-01
DAV:  16    -0.205585166956E+03   -0.12054E-02   -0.48891E-03 35824   0.418E-01    0.162E-01
DAV:  17    -0.205586265879E+03   -0.10989E-02   -0.42584E-03 37144   0.497E-01    0.152E-01
DAV:  18    -0.205586251191E+03    0.14687E-04   -0.18723E-03 36088   0.286E-01    0.103E-01
DAV:  19    -0.205586170837E+03    0.80354E-04   -0.17430E-03 35888   0.385E-01    0.404E-02
DAV:  20    -0.205586187124E+03   -0.16287E-04   -0.21390E-04 34512   0.128E-01    0.226E-02
DAV:  21    -0.205586211950E+03   -0.24826E-04   -0.93883E-05 31392   0.838E-02    0.147E-02
DAV:  22    -0.205586221021E+03   -0.90713E-05   -0.29286E-05 24704   0.422E-02    0.111E-02
DAV:  23    -0.205586223970E+03   -0.29481E-05   -0.87385E-06 19600   0.344E-02
   1 F= -.20558622E+03 E0= -.20556927E+03  d E =-.339010E-01  mag=     1.0277

The lowest states of the two searches for TiSi2PbSe6, in the potential:
group  atoms  Å³/atom  meV/atom
P-1       20    25.50       0.0
C2/c      20    25.53       0.9
C2/c      20    25.63       1.0
P1        10    25.60       2.0
C2        20    25.64       2.2
P1        10    25.59       2.6
P1        10    25.58       2.6
P1        20    25.89       4.9
R3        10    24.53       6.6
C2        10    24.74       6.7
P-1       20    24.60       6.8
C2        10    26.20       7.2

The lowest of them:
P-1; a 6.765, b 6.779, c 12.424, α 87.5, β 76.2, γ 67.4
Ti 2i 0.938 0.996 0.246
Si 2i 0.401 0.186 0.279
Si 2i 0.139 0.473 0.218
Pb 2i 0.427 0.366 0.744
Se 2i 0.248 0.706 0.107
Se 2i 0.995 0.299 0.124
Se 2i 0.594 0.245 0.391
Se 2i 0.181 0.018 0.374
Se 2i 0.665 0.989 0.131
Se 2i 0.896 0.681 0.368
Ti has 6 Se at 2.58–2.62 Å; Si has 3 Se at 2.26–2.29 Å; Pb has 6 Se at 2.97–3.08 Å.

The lowest states of the two searches for TiSiSe3, in the potential:
group  atoms  Å³/atom  meV/atom
R-3       10    22.20       0.0
R-3       10    22.20       0.0
P-1       20    22.32       1.2
Cmc21     20    22.35       1.8
C2/m      10    22.46       2.4
C2/m      10    22.46       2.4
C2        30    22.41       2.7
P-31m     10    22.31       3.3
P-31m     10    22.31       3.3
C2/m      10    22.29       3.8
C2/m      10    22.41       6.2
C2/m      10    22.34       7.9

The lowest of them:
R-3; a 6.272, b 6.272, c 19.546, α 90.0, β 90.0, γ 120.0
Ti 6c 0.333 0.667 0.000
Si 6c 0.667 0.333 0.276
Se 18f 0.315 0.982 0.247
Ti has 6 Se at 2.64 Å; Si has 3 Se at 2.28 Å.

The lowest states of the two searches for Si2Pb3Se6, in the potential:
group  atoms  Å³/atom  meV/atom
P-1       22    28.19       0.0
C2/c      22    28.25       3.0
P-1       22    28.26       3.2
P1        22    27.62       7.3
R-3c      22    26.59       7.4
P-1       22    27.95       7.8
P-1       22    27.86       8.4
P1        11    29.54      10.9
P-1       22    29.17      12.0
P-1       22    29.30      12.1
C2/m      11    29.30      12.8
R-3c      22    27.33      14.5

The lowest of them:
P-1; a 7.286, b 9.297, c 9.488, α 94.1, β 95.2, γ 103.2
Si 2i 0.600 0.492 0.100
Si 2i 0.069 0.930 0.576
Pb 2i 0.465 0.763 0.609
Pb 2i 0.073 0.401 0.225
Pb 2i 0.264 0.084 0.932
Se 2i 0.523 0.463 0.695
Se 2i 0.881 0.658 0.088
Se 2i 0.065 0.698 0.486
Se 2i 0.644 0.256 0.090
Se 2i 0.111 0.092 0.236
Se 2i 0.372 0.062 0.653
Si has 3 Se at 2.25–2.30 Å; Pb has 6 or 7 Se at 2.84–3.47 Å.

The lowest states of the two searches for TiSiPb2Se6, in the potential:
group  atoms  Å³/atom  meV/atom
P-1       20    25.42       0.0
P-1       40    25.24       7.1
P1        40    25.55       8.2
P1        40    25.39      10.2
Cm        20    25.30      10.4
P1        20    26.33      10.7
P-1       20    26.28      12.3
P21       20    26.95      13.3
Pmn21     20    23.58      14.1
P1        40    23.60      15.6
P1        40    23.60      15.6
P1        40    23.61      15.8

The lowest of them:
P-1; a 3.697, b 9.087, c 15.138, α 89.3, β 89.8, γ 89.8
Ti 2i 0.224 0.843 0.448
Si 2i 0.250 0.350 0.124
Pb 2i 0.752 0.532 0.338
Pb 2i 0.752 0.032 0.176
Se 2i 0.252 0.152 0.036
Se 2i 0.251 0.328 0.493
Se 2i 0.249 0.245 0.260
Se 2i 0.751 0.246 0.710
Se 2i 0.251 0.493 0.890
Se 2i 0.747 0.025 0.402
Ti has 6 Se at 2.50–2.64 Å; Si has 4 Se at 2.24–2.35 Å; Pb has 3 or 5 Se at 2.81–3.42 Å.

The lowest states of the two searches for Ti2SiPbSe7, in the potential:
group  atoms  Å³/atom  meV/atom
P1        44    24.73       0.0
P1        44    24.61       0.1
P1        44    24.44       1.0
P1        44    24.45       1.2
P1        44    24.26       1.2
P1        44    24.27       1.3
P1        44    24.42      23.3
Cm        22    24.50      25.1
P1        44    24.83      26.8
P1        44    25.01      27.9
P1        44    24.62      28.2
P1        44    25.01      29.0

The lowest of them:
P1; a 6.977, b 12.385, c 12.748, α 94.8, β 97.5, γ 90.1
Ti 0.110 0.489 0.001
Ti 0.886 0.236 0.005
Ti 0.886 0.742 0.998
Ti 0.619 0.490 0.000
Ti 0.609 0.988 0.001
Ti 0.385 0.736 0.998
Ti 0.386 0.243 0.003
Ti 0.119 0.992 0.002
Si 0.155 0.563 0.436
Si 0.868 0.075 0.566
Si 0.480 0.094 0.442
Si 0.542 0.604 0.562
Pb 0.035 0.243 0.370
Pb 0.988 0.766 0.635
Pb 0.425 0.805 0.370
Pb 0.595 0.327 0.634
Se 0.974 0.251 0.589
Se 0.407 0.586 0.120
Se 0.150 0.833 0.122
Se 0.905 0.584 0.121
Se 0.850 0.393 0.880
Se 0.349 0.392 0.878
Se 0.093 0.145 0.882
Se 0.921 0.457 0.353
Se 0.569 0.788 0.590
Se 0.048 0.735 0.415
Se 0.801 0.526 0.638
Se 0.458 0.550 0.383
Se 0.155 0.337 0.125
Se 0.095 0.644 0.877
Se 0.263 0.542 0.614
Se 0.908 0.084 0.125
Se 0.650 0.336 0.125
Se 0.407 0.083 0.125
Se 0.349 0.896 0.878
Se 0.850 0.895 0.878
Se 0.592 0.643 0.876
Se 0.220 0.003 0.366
Se 0.103 0.983 0.647
Se 0.454 0.273 0.414
Se 0.565 0.070 0.620
Se 0.759 0.023 0.388
Se 0.653 0.833 0.122
Se 0.597 0.146 0.883
Ti has 6 Se at 2.46–2.66 Å; Si has 4 Se at 2.20–2.33 Å; Pb has 4 Se at 2.78–3.25 Å.

The lowest states of the two searches for Ti2SiPb2Se8, in the potential:
group  atoms  Å³/atom  meV/atom
P1        13    25.63       0.0
P1        26    25.80       6.3
P1        26    25.80       6.3
P1        52    26.09      10.7
P1        52    26.09      10.7
P1        26    26.57      13.2
P1        26    26.57      13.2
P1        52    26.05      15.6
P1        26    26.71      19.6
P-1       26    25.33      20.0
P1        26    26.63      20.3
P1        26    25.68      26.1

The lowest of them:
P1; a 6.964, b 7.076, c 7.446, α 74.1, β 73.8, γ 75.8
Ti 0.994 0.498 0.996
Ti 0.056 0.473 0.513
Si 0.000 0.076 0.365
Pb 0.544 0.775 0.827
Pb 0.502 0.167 0.207
Se 0.840 0.836 0.979
Se 0.778 0.391 0.834
Se 0.189 0.085 0.567
Se 0.822 0.824 0.449
Se 0.782 0.376 0.349
Se 0.257 0.555 0.177
Se 0.269 0.530 0.680
Se 0.186 0.101 0.060
Ti has 5 or 6 Se at 2.35–2.77 Å; Si has 4 Se at 2.27–2.28 Å; Pb has 4 or 7 Se at 2.78–3.36 Å.

The lowest states of the two searches for TiSi2Pb3Se9, in the potential:
group  atoms  Å³/atom  meV/atom
P-1       60    26.20       0.0
P-1       60    26.13       0.6
P-1       60    26.12       0.6
P1        60    26.21       1.5
P1        60    26.22       1.5
P-1       60    26.27       2.4
P-1       60    27.02       4.5
P-1       60    26.75       4.9
P-1       60    26.31       5.4
P1        60    26.26       6.2
P1        60    26.47       8.7
P1        60    26.04       9.0

The lowest of them:
P-1; a 10.557, b 12.686, c 13.223, α 102.0, β 110.4, γ 99.0
Ti 2i 0.975 0.971 0.647
Ti 2i 0.480 0.521 0.661
Si 2i 0.393 0.970 0.047
Si 2i 0.264 0.026 0.600
Si 2i 0.900 0.521 0.060
Si 2i 0.740 0.475 0.597
Pb 2i 0.387 0.830 0.384
Pb 2i 0.815 0.687 0.276
Pb 2i 0.557 0.364 0.067
Pb 2i 0.844 0.332 0.395
Pb 2i 0.279 0.138 0.268
Pb 2i 0.084 0.806 0.028
Se 2i 0.794 0.661 0.050
Se 2i 0.447 0.949 0.615
Se 2i 0.863 0.405 0.887
Se 2i 0.228 0.100 0.758
Se 2i 0.375 0.820 0.113
Se 2i 0.262 0.159 0.511
Se 2i 0.852 0.090 0.736
Se 2i 0.070 0.886 0.502
Se 2i 0.001 0.845 0.754
Se 2i 0.208 0.045 0.034
Se 2i 0.858 0.342 0.616
Se 2i 0.388 0.914 0.870
Se 2i 0.744 0.600 0.746
Se 2i 0.856 0.422 0.173
Se 2i 0.797 0.552 0.472
Se 2i 0.453 0.701 0.742
Se 2i 0.515 0.373 0.509
Se 2i 0.473 0.426 0.802
Ti has 5 or 6 Se at 2.34–2.88 Å; Si has 4 Se at 2.24–2.32 Å; Pb has 4 to 7 Se at 2.84–3.45 Å.

The lowest states of the two searches for TiSi2Pb4Se10, in the potential:
group  atoms  Å³/atom  meV/atom
P-1       34    27.82       0.0
P-1       17    28.20       2.6
P1        17    27.73       3.0
P1        17    27.39       3.5
P21/c     34    26.65       8.6
P1        34    27.52       9.1
P1        34    27.53       9.1
P1        34    27.34       9.2
P1        34    27.66       9.8
P1        34    27.04      12.1
P1        34    27.59      12.3
P-1       17    27.14      15.1

The lowest of them:
P-1; a 7.181, b 10.870, c 12.917, α 72.7, β 79.4, γ 85.8
Ti 2i 0.015 0.245 0.760
Si 2i 0.198 0.933 0.346
Si 2i 0.734 0.578 0.161
Pb 2i 0.143 0.106 0.073
Pb 2i 0.328 0.431 0.164
Pb 2i 0.709 0.055 0.341
Pb 2i 0.833 0.407 0.436
Se 2i 0.127 0.145 0.299
Se 2i 0.968 0.347 0.918
Se 2i 0.309 0.866 0.192
Se 2i 0.468 0.334 0.958
Se 2i 0.170 0.548 0.350
Se 2i 0.814 0.955 0.141
Se 2i 0.589 0.139 0.542
Se 2i 0.660 0.646 0.316
Se 2i 0.079 0.176 0.576
Se 2i 0.715 0.363 0.209
Ti has 6 Se at 2.53–2.68 Å; Si has 4 Se at 2.24–2.30 Å; Pb has 6 Se at 2.83–3.38 Å.

The lowest states of the two searches for Si2Pb3Se7, in the potential:
group  atoms  Å³/atom  meV/atom
P-1       24    27.91       0.0
P-1       24    27.91       0.0
P1        24    28.08       0.9
P1        24    28.07       0.9
P1        24    27.30       2.2
P1        24    27.64       2.2
P1        24    27.47       2.8
P1        24    27.47       2.8
P-1       24    27.75       3.2
P-1       24    27.75       3.2
P1        24    28.06       3.9
P-1       24    27.42       4.1

The lowest of them:
P-1; a 7.014, b 8.876, c 11.415, α 105.7, β 99.2, γ 94.5
Si 2i 0.255 0.821 0.609
Si 2i 0.823 0.418 0.033
Pb 2i 0.764 0.617 0.497
Pb 2i 0.738 0.043 0.688
Pb 2i 0.707 0.820 0.118
Se 2i 0.535 0.762 0.705
Se 2i 0.654 0.537 0.174
Se 2i 0.019 0.798 0.720
Se 2i 0.300 0.841 0.048
Se 2i 0.153 0.438 0.106
Se 2i 0.156 0.654 0.416
Se 2i 0.311 0.078 0.610
Si has 4 Se at 2.24–2.31 Å; Pb has 4 to 6 Se at 2.77–3.30 Å.

The lowest states of the two searches for Ti2SiSe6, in the potential:
group  atoms  Å³/atom  meV/atom
P1        36    23.32       0.0
P1        36    23.37       1.0
P1        36    23.43       1.9
P1        36    23.18       4.3
P1        36    23.18       4.4
P-1       36    22.51       5.1
P2        18    22.52       7.3
P1        18    22.64       8.7
P1        18    22.73      10.4
P1        18    23.16      12.3
P2/c      36    21.21      20.5
Pc        36    21.19      20.6

The lowest of them:
P1; a 3.515, b 6.096, c 39.206, α 90.4, β 92.6, γ 90.0
Ti 0.243 0.838 0.772
Ti 0.473 0.866 0.232
Ti 0.280 0.849 0.925
Ti 0.394 0.856 0.078
Ti 0.703 0.339 0.772
Ti 0.932 0.365 0.231
Ti 0.818 0.349 0.925
Ti 0.856 0.356 0.078
Si 0.526 0.761 0.381
Si 0.147 0.939 0.624
Si 0.559 0.996 0.446
Si 0.114 0.702 0.559
Se 0.598 0.582 0.526
Se 0.207 0.172 0.733
Se 0.247 0.509 0.812
Se 0.075 0.117 0.478
Se 0.142 0.573 0.613
Se 0.532 0.126 0.392
Se 0.360 0.187 0.039
Se 0.437 0.195 0.192
Se 0.476 0.532 0.271
Se 0.314 0.518 0.965
Se 0.400 0.525 0.118
Se 0.274 0.180 0.886
Se 0.119 0.068 0.570
Se 0.697 0.669 0.732
Se 0.736 0.007 0.811
Se 0.553 0.631 0.435
Se 0.663 0.057 0.657
Se 0.009 0.643 0.348
Se 0.850 0.687 0.039
Se 0.927 0.697 0.193
Se 0.966 0.035 0.272
Se 0.823 0.018 0.965
Se 0.889 0.025 0.118
Se 0.784 0.680 0.886
Ti has 6 Se at 2.49–2.62 Å; Si has 4 Se at 2.27–2.29 Å.
